# A search for the first reaction for S43: K2CrPdO5

Its self-consistent runs, the preliminary ones and those for corrections included. Energies and band edges depend on the cutoff and k-points, and different programs and functionals share no zero
| Program | Functional | Cutoff (eV) | Cell | Å³/atom | k-points | Energy (eV) | Pressure (GPa) | Largest force (eV/Å) |
| --- | --- | --- | --- | --- | --- | --- | --- | --- |
| VASP | r2scan+rvv10 (spin) | 500 | Pd2O2 | 12.539 | 18 | −56.13627 |  | 0.0000 |
| VASP | r2scan+rvv10 | 600 | Pd2O2 | 12.369 | 24 | −56.15381 | 0.167 | 0.0000 |
| VASP | r2scan+rvv10 (spin) | 500 | Pd2O2 | 12.369 | 40 | −56.13822 |  | 0.0000 |
| VASP | r2scan+rvv10 | 500 | Pd2O2 | 12.369 | 40 | −56.13822 |  | 0.0000 |
| VASP | r2scan+rvv10 (spin) | 500 | Pd4O4 | 12.369 | 20 | −112.27782 |  | 0.0000 |
| VASP | r2scan+rvv10 | 600 | Pd2O2 | 12.369 | 216 | −56.14972 | 0.126 | 0.0000 |
| VASP | r2scan+rvv10 (spin) | 500 | K8Cr4O16 | 16.925 | 6 | −284.39742 |  | 0.3040 |
| VASP | r2scan+rvv10 | 600 | K8Cr4O16 | 15.991 | 5 | −284.65547 | 0.025 | 0.0145 |
| VASP | r2scan+rvv10 | 600 | K8Cr4O16 | 15.991 | 16 | −284.65645 | −0.056 | 0.0129 |
| VASP | r2scan+rvv10 | 600 | O1H2 | 650.000 | 1 | −15.06425 | −0.002 | 0.0013 |
| VASP | r2scan+rvv10 | 600 | O1H2 | 650.000 | 1 | −15.06427 | −0.002 | 0.0012 |
| VASP | r2scan+rvv10 (spin) | 500 | H24O12 | 7.553 | 6 | −189.25167 |  | 0.1471 |
| VASP | r2scan+rvv10 | 600 | H24O12 | 7.623 | 6 | −189.36414 | 0.038 | 0.0126 |
| VASP | r2scan+rvv10 | 600 | H24O12 | 7.623 | 16 | −189.36403 | −0.232 | 0.0127 |
| VASP | r2scan+rvv10 (spin) | 500 | H24O12 | 7.799 | 6 | −189.14530 |  | 0.1302 |
| VASP | r2scan+rvv10 | 600 | H24O12 | 7.701 | 6 | −189.29033 | 0.054 | 0.0072 |
| VASP | r2scan+rvv10 | 600 | H24O12 | 7.701 | 18 | −189.29000 | −0.189 | 0.0077 |
| VASP | r2scan+rvv10 (spin) | 500 | H8O4 | 6.227 | 12 | −63.04217 |  | 0.1829 |
| VASP | r2scan+rvv10 | 600 | H8O4 | 6.065 | 12 | −63.09342 | 0.128 | 0.0228 |
| VASP | r2scan+rvv10 | 600 | H8O4 | 6.065 | 40 | −63.09322 | −0.156 | 0.0229 |
| VASP | r2scan+rvv10 (spin) | 500 | K4Cr4O14 | 16.791 | 8 | −224.31419 |  | 0.4076 |
| VASP | r2scan+rvv10 | 600 | K4Cr4O14 | 15.516 | 6 | −224.60655 | 0.038 | 0.0200 |
| VASP | r2scan+rvv10 | 600 | K4Cr4O14 | 15.516 | 21 | −224.60678 | 0.022 | 0.0200 |
| VASP | r2scan+rvv10 (spin) | 500 | K4H36O20 | 9.516 | 6 | −341.14071 |  | 0.2480 |
| VASP | r2scan+rvv10 | 600 | K4H36O20 | 8.710 | 5 | −341.57145 | −0.001 | 0.0160 |
| VASP | r2scan+rvv10 | 600 | K4H36O20 | 8.710 | 20 | −341.57358 | −0.164 | 0.0177 |
| VASP | r2scan+rvv10 (spin) | 500 | K8Cr8O28 | 16.521 | 6 | −448.78316 |  | 0.4429 |
| VASP | r2scan+rvv10 | 600 | K8Cr8O28 | 15.633 | 5 | −449.14123 | 0.032 | 0.0137 |
| VASP | r2scan+rvv10 | 600 | K8Cr8O28 | 15.633 | 18 | −449.13988 | −0.016 | 0.0111 |
